# The study of a defect in HSE06 for S1: Zn3BP3O12

Its self-consistent runs, the preliminary ones and those for corrections included. Energies and band edges depend on the cutoff and k-points, and different programs and functionals share no zero. A gap that is reported also takes in k-points off these meshes
| Program | Functional | Cutoff (eV) | Cell | Å³/atom | k-points | Energy (eV) | Band edges on its mesh (eV) | Pressure (GPa) | Largest force (eV/Å) |
| --- | --- | --- | --- | --- | --- | --- | --- | --- | --- |
| Our DFT code | r2scan+rvv10 | 500 | Zn6B2P6O24 | 11.126 | 11 | −38472.99098 | 4.3915 9.0787 | 0.071 | 0.1122 |
| Our DFT code | r2scan+rvv10 | 500 | Zn6B2P6O24 | 11.124 | 11 | −38472.99328 | 4.3944 9.0890 | 0.002 | 0.0066 |
| Our DFT code | r2scan+rvv10 | 500 | Zn6B2P6O24 | 11.124 | 33 | −38472.99327 | 4.3948 9.0890 | 0.003 | 0.0066 |
| Our DFT code | r2scan (the frozen core as stored) | 500 | Zn6B2P6O24 | 11.124 | 11 | −38489.71630 | 4.3986 9.1556 | 0.903 | 0.0963 |
| Our DFT code | r2scan (the frozen core as stored) | 500 | Zn6B2P6O24 | 11.124 | 33 | −38489.71629 | 4.3989 9.1556 | 0.903 | 0.0963 |
| Our DFT code | r2scan (the frozen core as stored) | 500 | Zn6B2P6O24 | 11.124 | 33 | −38489.71629 | 4.3989 9.1556 |  |  |
| Our DFT code | hse06 (the frozen core as stored) | 500 | Zn6B2P6O24 | 11.124 | 8 | −38396.25485 | 3.4839 9.5970 |  |  |
| Our DFT code | r2scan (the frozen core as stored) | 500 | Zn6B2P6O24 | 11.124 | 17 | −38489.71634 | 4.3963 9.1556 | 0.903 | 0.0963 |
| VASP | r2scan | 420 | Zn6B2P6O24 | 11.124 | 17 | −350.40164 |  | −2.287 | 0.3401 |
| VASP | r2scan+rvv10 | 420 | Zn6B2P6O24 | 11.124 | 17 | −343.10122 |  | −3.291 | 0.2722 |
| Our DFT code | r2scan | 500 | Zn6B2P6O24 | 11.124 | 11 | −38489.74116 | 4.4043 9.1601 | 1.036 | 0.0667 |
| Our DFT code | r2scan | 500 | Zn6B2P6O24 | 11.124 | 33 | −38489.74116 | 4.4045 9.1601 | 1.036 | 0.0667 |
| Our DFT code | r2scan | 500 | Zn6B2P6O24 | 11.124 | 11 | −38489.74116 | 4.4043 9.1601 |  |  |

Its other runs
| Program | Run | Functional | Cutoff or basis | Atoms | k-mesh | Charge | Energy (eV) | Levels round the gap (eV) |
| --- | --- | --- | --- | --- | --- | --- | --- | --- |
| VASP | supercell | pbesol | 420 eV | 114 | one point |  | −785.14186 | 1.291 1.313 5.838 6.407 |
| VASP | supercell | pbesol | 420 eV | 114 | one point | -1 | −782.02410 | 4.444 4.543 5.882 6.450 |
| VASP | supercell | pbesol | 420 eV | 114 | one point | -1 | −781.83212 | 4.568 4.911 5.883 6.449 |
| VASP | supercell | pbesol | 420 eV | 114 | one point | -1 | −781.83876 | 4.529 4.702 5.886 6.464 |
| VASP | supercell | pbesol | 420 eV | 114 | one point | +1 | −787.09647 | 1.328 1.439 1.690 5.876 |
| VASP | supercell | pbesol | 420 eV | 114 | one point | +1 | −787.09650 | 1.330 1.442 1.699 5.876 |
| VASP | supercell | pbesol | 420 eV | 114 | one point | +1 | −787.09507 | 1.331 1.433 1.682 5.875 |
| VASP | supercell | pbesol | 420 eV | 114 | one point | +1 | −786.85806 | 1.306 1.484 5.893 6.457; 1.339 1.363 1.398 2.401 |
| VASP | supercell | pbesol | 420 eV | 114 | one point | +3 | −789.72195 | 1.210 1.226 1.254 1.688 |
| VASP | supercell | pbesol | 420 eV | 114 | one point | +3 | −789.72048 | 1.211 1.225 1.252 1.685 |
| VASP | supercell | pbesol | 420 eV | 114 | one point | +3 | −789.71398 | 1.218 1.242 1.268 1.702 |
| VASP | supercell | pbesol | 420 eV | 114 | one point | -3 | −770.33152 | 4.517 5.805 6.378 6.564 |
| VASP | supercell | pbesol | 420 eV | 114 | one point | -3 | −770.33172 | 4.537 5.806 6.380 6.568 |
| VASP | supercell | pbesol | 420 eV | 114 | one point | -3 | −770.33537 | 4.537 5.804 6.379 6.565 |
| VASP | supercell | pbesol | 420 eV | 114 | one point | -3 | −770.33257 | 4.540 5.806 6.378 6.566 |
| VASP | supercell | pbesol | 420 eV | 114 | one point | -3 | −770.38113 | 4.224 5.814 6.362 6.569 |
| VASP | supercell | pbesol | 420 eV | 114 | one point | -2 | −776.17526 | 4.540 5.827 6.397 6.589; 4.439 4.544 5.875 6.443 |
| VASP | supercell | pbesol | 420 eV | 114 | one point | -2 | −776.17363 | 4.538 5.825 6.396 6.589; 4.447 4.542 5.873 6.442 |
| VASP | supercell | pbesol | 420 eV | 114 | one point |  | −785.26744 | 1.440 1.520 5.891 6.465; 1.663 1.832 2.293 5.897 |
| VASP | supercell | pbesol | 420 eV | 114 | one point |  | −785.40307 | 1.449 1.721 5.892 6.452; 1.455 1.621 2.743 5.896 |
| VASP | supercell | pbesol | 420 eV | 114 | one point |  | −785.26609 | 1.443 1.519 5.892 6.467; 1.665 1.831 2.292 5.898 |
| VASP | supercell | pbesol | 420 eV | 114 | one point | +2 | −788.47822 | 1.237 1.264 1.702 5.876; 1.272 1.289 1.339 1.702 |
| VASP | supercell | pbesol | 420 eV | 114 | one point | +2 | −788.47783 | 1.237 1.265 1.701 5.877; 1.272 1.290 1.340 1.702 |
| VASP | supercell | r2scan+rvv10 | 420 eV | 114 | one point |  | −1029.34389 | 0.954 0.975 6.169 6.745 |
| VASP | supercell | r2scan+rvv10 | 420 eV | 114 | one point | -1 | −1025.39996 | 4.466 4.548 6.207 6.780 |
| VASP | supercell | r2scan+rvv10 | 420 eV | 114 | one point | +1 | −1030.12467 | 0.989 1.105 1.435 6.197 |
| VASP | supercell | r2scan+rvv10 | 420 eV | 114 | one point |  | −1028.93699 | 1.081 1.138 6.218 6.783; 1.091 1.153 3.004 6.223 |
| VASP | supercell | pbesol | 420 eV | 114 | one point |  | −785.14058 | 1.295 1.318 5.839 6.410 |
| VASP | supercell | hse06 | 420 eV | 114 | one point | +1 | −938.22683 | 0.109 0.199 1.386 6.691 |
| VASP | supercell | hse06 | 420 eV | 114 | one point |  | −937.44112 | 0.033 0.060 6.660 7.248 |
| VASP | supercell | hse06 | 420 eV | 114 | one point |  | −937.81761 | 0.130 0.167 6.712 7.289; 0.108 0.169 4.156 6.716 |
| VASP | supercell | hse06 | 420 eV | 114 | one point | -1 | −934.21282 | 3.204 3.262 6.694 7.281 |
